# A comparison of methods: BaReMo5

BaReMo5 is treated as an alloy, with no charges.

VASP's OUTCAR for polymorph F1, relaxed in r2SCAN+D3(BJ)
  FREE ENERGIE OF THE ION-ELECTRON SYSTEM (eV)
  ---------------------------------------------------
  free  energy   TOTEN  =     -1305.03996425 eV
  energy  without entropy=    -1304.86137446  energy(sigma->0) =    -1304.95066935
 Edisp (eV)  -12.11738
  in kB      -2.66955    -3.70455    -4.74273     0.00000     0.00000     0.00000
  external pressure =       -3.71 kB  Pullay stress =        0.00 kB
 VOLUME and BASIS-vectors are now :
 -----------------------------------------------------------------------------
  energy-cutoff  :      600.00
  volume of cell :      907.83
      direct lattice vectors                 reciprocal lattice vectors
     4.407621279  0.000000000  0.000000000     0.226879747  0.000000000  0.000000000
     0.000000000  4.408648369  0.000000000     0.000000000  0.226826890  0.000000000
     0.000000000  0.000000000 46.719282860     0.000000000  0.000000000  0.021404438
  length of vectors
     4.407621279  4.408648369 46.719282860     0.226879747  0.226826890  0.021404438

VASP's OUTCAR for polymorph F1, relaxed in r2SCAN+D4
  FREE ENERGIE OF THE ION-ELECTRON SYSTEM (eV)
  ---------------------------------------------------
  free  energy   TOTEN  =     -1300.37320472 eV
  energy  without entropy=    -1300.19168997  energy(sigma->0) =    -1300.28244734
  Edisp (eV):   -7.36330
  in kB      -6.81349    -7.82983    -7.52607     0.00000     0.00000     0.00000
  external pressure =       -7.39 kB  Pullay stress =        0.00 kB
 VOLUME and BASIS-vectors are now :
 -----------------------------------------------------------------------------
  energy-cutoff  :      600.00
  volume of cell :      932.37
      direct lattice vectors                 reciprocal lattice vectors
     4.418864000  0.000000000  0.000000000     0.226302507  0.000000000  0.000000000
     0.000000000  4.420185000  0.000000000     0.000000000  0.226234875  0.000000000
     0.000000000  0.000000000 47.734788000     0.000000000  0.000000000  0.020949082
  length of vectors
     4.418864000  4.420185000 47.734788000     0.226302507  0.226234875  0.020949082

VASP's OUTCAR for polymorph F1, relaxed in r2SCAN+rVV10
  FREE ENERGIE OF THE ION-ELECTRON SYSTEM (eV)
  ---------------------------------------------------
  free  energy   TOTEN  =     -1282.09141259 eV
  energy  without entropy=    -1281.91145542  energy(sigma->0) =    -1282.00143401
  in kB      -3.48611    -4.45899    -5.90573     0.00000     0.00000     0.00188
  external pressure =       -4.62 kB  Pullay stress =        0.00 kB
 VOLUME and BASIS-vectors are now :
 -----------------------------------------------------------------------------
  energy-cutoff  :      600.00
  volume of cell :      917.15
      direct lattice vectors                 reciprocal lattice vectors
     4.416436850 -0.000000000  0.000692821     0.226426868  0.000000000  0.000049746
    -0.000000000  4.417376078  0.000000000     0.000000000  0.226378733  0.000000000
    -0.010328479  0.000000000 47.011308789    -0.000003337 -0.000000000  0.021271477
  length of vectors
     4.416436905  4.417376078 47.011309923     0.226426874  0.226378733  0.021271477

VASP's OUTCAR for Ba, relaxed in r2SCAN+D3(BJ)
  FREE ENERGIE OF THE ION-ELECTRON SYSTEM (eV)
  ---------------------------------------------------
  free  energy   TOTEN  =       -27.85826934 eV
  energy  without entropy=      -27.85224192  energy(sigma->0) =      -27.85525563
 Edisp (eV)   -0.09348
  in kB      -0.86533    -0.86533    -0.86533     0.00000     0.00000    -0.00000
  external pressure =       -0.87 kB  Pullay stress =        0.00 kB
 VOLUME and BASIS-vectors are now :
 -----------------------------------------------------------------------------
  energy-cutoff  :      600.00
  volume of cell :       63.99
      direct lattice vectors                 reciprocal lattice vectors
    -2.519677700  2.519677700  2.519677700     0.000000000  0.198438078  0.198438078
     2.519677700 -2.519677700  2.519677700     0.198438078  0.000000000  0.198438078
     2.519677700  2.519677700 -2.519677700     0.198438078  0.198438078  0.000000000
  length of vectors
     4.364209794  4.364209794  4.364209794     0.280633821  0.280633821  0.280633821

VASP's OUTCAR for Ba, relaxed in r2SCAN+D4
  FREE ENERGIE OF THE ION-ELECTRON SYSTEM (eV)
  ---------------------------------------------------
  free  energy   TOTEN  =       -27.80985170 eV
  energy  without entropy=      -27.80380492  energy(sigma->0) =      -27.80682831
  Edisp (eV):   -0.04441
  in kB      -0.63072    -0.63072    -0.63072    -0.00000     0.00000     0.00000
  external pressure =       -0.63 kB  Pullay stress =        0.00 kB
 VOLUME and BASIS-vectors are now :
 -----------------------------------------------------------------------------
  energy-cutoff  :      600.00
  volume of cell :       64.82
      direct lattice vectors                 reciprocal lattice vectors
    -2.530526453  2.530526453  2.530526453     0.000000000  0.197587344  0.197587344
     2.530526453 -2.530526453  2.530526453     0.197587344  0.000000000  0.197587344
     2.530526453  2.530526453 -2.530526453     0.197587344  0.197587344  0.000000000
  length of vectors
     4.383000387  4.383000387  4.383000387     0.279430701  0.279430701  0.279430701

VASP's OUTCAR for Ba, relaxed in r2SCAN+rVV10
  FREE ENERGIE OF THE ION-ELECTRON SYSTEM (eV)
  ---------------------------------------------------
  free  energy   TOTEN  =       -27.35459942 eV
  energy  without entropy=      -27.34856992  energy(sigma->0) =      -27.35158467
  in kB      -0.68572    -0.68572    -0.68572    -0.00000     0.00000    -0.00000
  external pressure =       -0.69 kB  Pullay stress =        0.00 kB
 VOLUME and BASIS-vectors are now :
 -----------------------------------------------------------------------------
  energy-cutoff  :      600.00
  volume of cell :       63.54
      direct lattice vectors                 reciprocal lattice vectors
    -2.513767936  2.513767936  2.513767936    -0.000000000  0.198904598  0.198904598
     2.513767936 -2.513767936  2.513767936     0.198904598 -0.000000000  0.198904598
     2.513767936  2.513767936 -2.513767936     0.198904598  0.198904598 -0.000000000
  length of vectors
     4.353973784  4.353973784  4.353973784     0.281293580  0.281293580  0.281293580

VASP's OUTCAR for Mo, relaxed in r2SCAN+D3(BJ)
  FREE ENERGIE OF THE ION-ELECTRON SYSTEM (eV)
  ---------------------------------------------------
  free  energy   TOTEN  =       -27.20587867 eV
  energy  without entropy=      -27.20253220  energy(sigma->0) =      -27.20420544
 Edisp (eV)   -0.34078
  in kB      -7.79412    -7.79412    -7.79412     0.00000     0.00000     0.00000
  external pressure =       -7.79 kB  Pullay stress =        0.00 kB
 VOLUME and BASIS-vectors are now :
 -----------------------------------------------------------------------------
  energy-cutoff  :      600.00
  volume of cell :       15.46
      direct lattice vectors                 reciprocal lattice vectors
    -1.569427396  1.569427396  1.569427396     0.000000000  0.318587532  0.318587532
     1.569427396 -1.569427396  1.569427396     0.318587532  0.000000000  0.318587532
     1.569427396  1.569427396 -1.569427396     0.318587532  0.318587532  0.000000000
  length of vectors
     2.718327988  2.718327988  2.718327988     0.450550808  0.450550808  0.450550808

VASP's OUTCAR for Mo, relaxed in r2SCAN+D4
  FREE ENERGIE OF THE ION-ELECTRON SYSTEM (eV)
  ---------------------------------------------------
  free  energy   TOTEN  =       -27.06682230 eV
  energy  without entropy=      -27.06349768  energy(sigma->0) =      -27.06515999
  Edisp (eV):   -0.20006
  in kB      -7.74388    -7.74388    -7.74388    -0.00000     0.00000     0.00000
  external pressure =       -7.74 kB  Pullay stress =        0.00 kB
 VOLUME and BASIS-vectors are now :
 -----------------------------------------------------------------------------
  energy-cutoff  :      600.00
  volume of cell :       15.56
      direct lattice vectors                 reciprocal lattice vectors
    -1.572740461  1.572740461  1.572740461    -0.000000000  0.317916409  0.317916409
     1.572740461 -1.572740461  1.572740461     0.317916409 -0.000000000  0.317916409
     1.572740461  1.572740461 -1.572740461     0.317916409  0.317916409  0.000000000
  length of vectors
     2.724066386  2.724066386  2.724066386     0.449601698  0.449601698  0.449601698

VASP's OUTCAR for Mo, relaxed in r2SCAN+rVV10
  FREE ENERGIE OF THE ION-ELECTRON SYSTEM (eV)
  ---------------------------------------------------
  free  energy   TOTEN  =       -26.64273732 eV
  energy  without entropy=      -26.63943594  energy(sigma->0) =      -26.64108663
  in kB      -2.39613    -2.39613    -2.39613     0.00000    -0.00000    -0.00000
  external pressure =       -2.40 kB  Pullay stress =        0.00 kB
 VOLUME and BASIS-vectors are now :
 -----------------------------------------------------------------------------
  energy-cutoff  :      600.00
  volume of cell :       15.54
      direct lattice vectors                 reciprocal lattice vectors
    -1.572027000  1.572027000  1.572027000     0.000000000  0.318060695  0.318060695
     1.572027000 -1.572027000  1.572027000     0.318060695  0.000000000  0.318060695
     1.572027000  1.572027000 -1.572027000     0.318060695  0.318060695  0.000000000
  length of vectors
     2.722830635  2.722830635  2.722830635     0.449805748  0.449805748  0.449805748

VASP's OUTCAR for Re, relaxed in r2SCAN+D3(BJ)
  FREE ENERGIE OF THE ION-ELECTRON SYSTEM (eV)
  ---------------------------------------------------
  free  energy   TOTEN  =      -108.83303330 eV
  energy  without entropy=     -108.82619647  energy(sigma->0) =     -108.82961489
 Edisp (eV)   -0.62120
  in kB     -18.52134   -18.52134     9.34985     0.00000    -0.00000     0.00000
  external pressure =       -9.23 kB  Pullay stress =        0.00 kB
 VOLUME and BASIS-vectors are now :
 -----------------------------------------------------------------------------
  energy-cutoff  :      600.00
  volume of cell :       29.11
      direct lattice vectors                 reciprocal lattice vectors
     2.752700915  0.000000000  0.000000000     0.363279568  0.209739557 -0.000000000
    -1.376350458  2.383908921  0.000000000    -0.000000000  0.419479113  0.000000000
     0.000000000  0.000000000  4.436564885     0.000000000 -0.000000000  0.225399611
  length of vectors
     2.752700915  2.752700915  4.436564885     0.419479113  0.419479113  0.225399611

VASP's OUTCAR for Re, relaxed in r2SCAN+D4
  FREE ENERGIE OF THE ION-ELECTRON SYSTEM (eV)
  ---------------------------------------------------
  free  energy   TOTEN  =      -108.65087956 eV
  energy  without entropy=     -108.64396702  energy(sigma->0) =     -108.64742329
  Edisp (eV):   -0.43713
  in kB     -19.39810   -19.39810     8.62875     0.00000     0.00000    -0.00000
  external pressure =      -10.06 kB  Pullay stress =        0.00 kB
 VOLUME and BASIS-vectors are now :
 -----------------------------------------------------------------------------
  energy-cutoff  :      600.00
  volume of cell :       29.23
      direct lattice vectors                 reciprocal lattice vectors
     2.756308617  0.000000000  0.000000000     0.362804076  0.209465031 -0.000000000
    -1.378154308  2.387033283  0.000000000    -0.000000000  0.418930062  0.000000000
     0.000000000  0.000000000  4.441894130     0.000000000 -0.000000000  0.225129184
  length of vectors
     2.756308617  2.756308617  4.441894130     0.418930062  0.418930062  0.225129184

VASP's OUTCAR for Re, relaxed in r2SCAN+rVV10
  FREE ENERGIE OF THE ION-ELECTRON SYSTEM (eV)
  ---------------------------------------------------
  free  energy   TOTEN  =      -107.73527972 eV
  energy  without entropy=     -107.72835449  energy(sigma->0) =     -107.73181710
  in kB     -16.23736   -16.23736     9.50599     0.00000    -0.00000     0.00000
  external pressure =       -7.66 kB  Pullay stress =        0.00 kB
 VOLUME and BASIS-vectors are now :
 -----------------------------------------------------------------------------
  energy-cutoff  :      600.00
  volume of cell :       29.21
      direct lattice vectors                 reciprocal lattice vectors
     2.755429446 -0.000000000  0.000000000     0.362919835  0.209531864 -0.000000000
    -1.377714723  2.386271899  0.000000000     0.000000000  0.419063729 -0.000000000
     0.000000000  0.000000000  4.443086096    -0.000000000 -0.000000000  0.225068787
  length of vectors
     2.755429446  2.755429446  4.443086096     0.419063729  0.419063729  0.225068787

VASP's OUTCAR for Re24Mo5, relaxed in r2SCAN+D3(BJ)
  FREE ENERGIE OF THE ION-ELECTRON SYSTEM (eV)
  ---------------------------------------------------
  free  energy   TOTEN  =     -1442.76899011 eV
  energy  without entropy=    -1442.63621813  energy(sigma->0) =    -1442.70260412
 Edisp (eV)   -8.98601
  in kB      -7.83860    -7.83860    -7.83860     0.00000    -0.00000     0.00000
  external pressure =       -7.84 kB  Pullay stress =        0.00 kB
 VOLUME and BASIS-vectors are now :
 -----------------------------------------------------------------------------
  energy-cutoff  :      600.00
  volume of cell :      434.76
      direct lattice vectors                 reciprocal lattice vectors
    -4.772339066  4.772339066  4.772339066     0.000000000  0.104770427  0.104770427
     4.772339066 -4.772339066  4.772339066     0.104770427 -0.000000000  0.104770427
     4.772339066  4.772339066 -4.772339066     0.104770427  0.104770427 -0.000000000
  length of vectors
     8.265933734  8.265933734  8.265933734     0.148167758  0.148167758  0.148167758

VASP's OUTCAR for Re24Mo5, relaxed in r2SCAN+D4
  FREE ENERGIE OF THE ION-ELECTRON SYSTEM (eV)
  ---------------------------------------------------
  free  energy   TOTEN  =     -1440.04018904 eV
  energy  without entropy=    -1439.90650253  energy(sigma->0) =    -1439.97334579
  Edisp (eV):   -6.22780
  in kB      -8.53423    -8.53423    -8.53423     0.00000    -0.00000    -0.00000
  external pressure =       -8.53 kB  Pullay stress =        0.00 kB
 VOLUME and BASIS-vectors are now :
 -----------------------------------------------------------------------------
  energy-cutoff  :      600.00
  volume of cell :      436.50
      direct lattice vectors                 reciprocal lattice vectors
    -4.778670614  4.778670614  4.778670614    -0.000000000  0.104631610  0.104631610
     4.778670614 -4.778670614  4.778670614     0.104631610 -0.000000000  0.104631610
     4.778670614  4.778670614 -4.778670614     0.104631610  0.104631610  0.000000000
  length of vectors
     8.276900296  8.276900296  8.276900296     0.147971442  0.147971442  0.147971442

VASP's OUTCAR for Re24Mo5, relaxed in r2SCAN+rVV10
  FREE ENERGIE OF THE ION-ELECTRON SYSTEM (eV)
  ---------------------------------------------------
  free  energy   TOTEN  =     -1426.80012899 eV
  energy  without entropy=    -1426.66676015  energy(sigma->0) =    -1426.73344457
  in kB      -7.14705    -7.14705    -7.14705     0.00000     0.00000     0.00000
  external pressure =       -7.15 kB  Pullay stress =        0.00 kB
 VOLUME and BASIS-vectors are now :
 -----------------------------------------------------------------------------
  energy-cutoff  :      600.00
  volume of cell :      436.49
      direct lattice vectors                 reciprocal lattice vectors
    -4.778640157  4.778640157  4.778640157     0.000000000  0.104632277  0.104632277
     4.778640157 -4.778640157  4.778640157     0.104632277  0.000000000  0.104632277
     4.778640157  4.778640157 -4.778640157     0.104632277  0.104632277  0.000000000
  length of vectors
     8.276847543  8.276847543  8.276847543     0.147972385  0.147972385  0.147972385
